# Optical properties: Ra2HoIn2I13, polymorph S6

The nominal charges in Ra2HoIn2I13 are Ra +2, Ho +3, In +3 and I -1.

Optical properties of Ra2HoIn2I13 in polymorph S6
Structure: S6 (P1), 54 atoms
4f electrons kept in the core: Ho
Method: independent electrons in r²SCAN+rVV10, shifted by 0.57 eV to HSE06's gap
Left out: excitons, local fields (not in the ±; a field response has them), transitions that need a phonon, spin–orbit coupling in the spectrum, bands over 24 eV up
Not converged: absorption just above the edge, and so its onset and a film's efficiency


VASP, diagonal of the static dielectric tensor before the shift (principal values and birefringence use the whole tensor)
     E(ev)        X           Y           Z
    0.000000    4.153400    4.227167    4.284867

VASP, HSE06's levels at the band edges (eV)
 k-point     1 :       0.0000    0.0000    0.0000
  band No.  band energies     occupation
    218       0.5179      2.00000
    219       0.5451      2.00000
    220       3.6601      0.00000
    221       3.7406      0.00000

Direct transitions in r²SCAN+rVV10, with oscillator strengths f along x, y, z
lowest: 2.550 eV at Γ, (I p 96%) → (In s 47% and I p 39%), f = 0.2651, 0.0764, 0.0053

First and highest prominent peaks of the mean ε₂ below 13 eV
6.92 eV: 6.29, I p → Ra d 25% and I p → Ho d 16%

Highest prominent peak of the loss function below 25 eV
19.3 eV: 2.64

Colour of daylight after 10 µm (CIELAB)
after the shift: L* 100, a* 0, b* 0
with no shift: L* 98, a* -26, b* 108

Values (± is the change between k-meshes, and at least the last digit)
Gap in r²SCAN+rVV10 (eV): 2.55
Gap in HSE06 (eV): 3.12 ± 0.01
Least direct gap after the shift (eV): 3.12 ± 0.01
Gap in HSE06 with r²SCAN's spin–orbit change (eV): 2.86 ± 0.01
Mean electronic permittivity after the shift: 3.96 ± 0.09
Most that the missing bands could add to it, by the sum rule: 0.01
Mean permittivity with no shift: 4.22
Mean index at 589 nm: 2.081 ± 0.037
Birefringence at 589 nm without local fields: 0.053 ± 0.006
Abbe number: 13 ± 2
Energy at which absorption first reaches 1 per µm (eV): 3.12 ± 0.02
Absorption 0.5 eV above the least direct gap (1/µm): 8.9 ± 2.3
Exciton's radius in the hydrogen model (Å): 2.6 (under the model's least radius, 8; binding: no value)
Ideal solar efficiency of a 500 nm film (%): 3.2 ± 0.1
Solar limit of a perfect absorber with the same gap (%): 3.3 ± 0.1



Wall time and hardware
Rough PBE steps, only to start the orbitals (for the spectrum), in VASP at 600 eV, 54 atoms of S6 (P1), 4 k-points, 270 bands: 505 s on 60 CPU cores (AMD EPYC)
r²SCAN+rVV10, self-consistent (for the spectrum), in VASP at 600 eV, 54 atoms of S6 (P1), 4 k-points, 270 bands: 895 s on 60 CPU cores (AMD EPYC)
r²SCAN+rVV10, dielectric function at the held density (for the spectrum), in VASP at 600 eV, 54 atoms of S6 (P1), 1 k-point, 960 bands: 248 s on 60 CPU cores (AMD EPYC)
r²SCAN+rVV10, dielectric function at the held density (for the spectrum), in VASP at 600 eV, 54 atoms of S6 (P1), 8 k-points, 960 bands: 1793 s on 60 CPU cores (AMD EPYC)
r²SCAN+rVV10, dipoles at single k-points at the held density (for the spectrum), in VASP at 600 eV, 54 atoms of S6 (P1), 2 k-points, 300 bands: 645 s on 60 CPU cores (AMD EPYC)
Rough PBE steps, only to start the orbitals (for HSE06's gap; the 3 starts that it took to settle the electrons), in VASP at 500 eV, 54 atoms of S6 (P1), 4 k-points, 268 bands: 2224 s on 16 CPU cores (AMD EPYC)
r²SCAN, self-consistent (for HSE06's gap; the 4 passes that it took to settle the electrons), in VASP at 500 eV, 54 atoms of S6 (P1), 4 k-points, 268 bands: 4948 s on 16 CPU cores (AMD EPYC)
r²SCAN, continued with the band edges' points (for HSE06's gap), in VASP at 500 eV, 54 atoms of S6 (P1), 4 k-points, 268 bands: 657 s on 16 CPU cores (AMD EPYC)
HSE06, self-consistent from converged r²SCAN orbitals (for HSE06's gap), in VASP at 500 eV, 54 atoms of S6 (P1), 4 k-points, 256 bands: 8958 s on 16 CPU cores (AMD EPYC)
Rough PBE steps, only to start the orbitals (for the error bar of HSE06's gap; the 3 starts that it took to settle the electrons), in VASP at 500 eV, 54 atoms of S6 (P1), 1 k-point, 268 bands: 1042 s on 16 CPU cores (Intel(R) Xeon(R) Processor @ 2.80GHz)
r²SCAN, self-consistent (for the error bar of HSE06's gap; the 4 passes that it took to settle the electrons), in VASP at 500 eV, 54 atoms of S6 (P1), 1 k-point, 268 bands: 3074 s on 16 CPU cores (Intel(R) Xeon(R) Processor @ 2.80GHz)
r²SCAN, continued with the band edges' points (for the error bar of HSE06's gap), in VASP at 500 eV, 54 atoms of S6 (P1), 2 k-points, 268 bands: 850 s on 16 CPU cores (Intel(R) Xeon(R) Processor @ 2.80GHz)
HSE06, self-consistent from converged r²SCAN orbitals (for the error bar of HSE06's gap), in VASP at 500 eV, 54 atoms of S6 (P1), 2 k-points, 248 bands: 1263 s on 16 CPU cores (Intel(R) Xeon(R) Processor @ 2.80GHz)
Rough PBE steps, only to start the orbitals (for the spin–orbit change), in VASP at 500 eV, 54 atoms of S6 (P1), 1 k-point, 270 bands: 83 s on 60 CPU cores (Intel(R) Xeon(R) Processor)
r²SCAN, self-consistent (for the spin–orbit change), in VASP at 500 eV, 54 atoms of S6 (P1), 1 k-point, 270 bands: 92 s on 60 CPU cores (Intel(R) Xeon(R) Processor)
r²SCAN, continued with the band edges' points (for the spin–orbit change), in VASP at 500 eV, 54 atoms of S6 (P1), 2 k-points, 270 bands: 215 s on 60 CPU cores (Intel(R) Xeon(R) Processor)
Rough PBE steps, only to start the orbitals of spinors (for the spin–orbit change; the 2 starts that it took to settle the electrons), in VASP at 500 eV, 54 atoms of S6 (P1), 1 k-point, 540 bands: 723 s on 60 CPU cores (Intel(R) Xeon(R) Processor)
r²SCAN with spin–orbit coupling, self-consistent (for the spin–orbit change; the 2 passes that it took to settle the electrons), in VASP at 500 eV, 54 atoms of S6 (P1), 1 k-point, 540 bands: 1480 s on 60 CPU cores (Intel(R) Xeon(R) Processor)
r²SCAN with spin–orbit coupling, continued with the band edges' points (for the spin–orbit change), in VASP at 500 eV, 54 atoms of S6 (P1), 2 k-points, 540 bands: 781 s on 60 CPU cores (Intel(R) Xeon(R) Processor)

Further known sources of error: the limited number of empty bands.
